# The removal of an element for F3-1: Ba5MgZnFeAgBr18

Its self-consistent runs, the preliminary ones and those for corrections included. Energies and band edges depend on the cutoff and k-points, and different programs and functionals share no zero
| Program | Functional | Cutoff (eV) | Cell | Å³/atom | k-points | Energy (eV) | Pressure (GPa) | Largest force (eV/Å) |
| --- | --- | --- | --- | --- | --- | --- | --- | --- |
| VASP | r2scan+rvv10 (spin) | 500 | Ag1Ba5Zn1Fe1Br18 | 35.367 | 6 | −457.73283 |  | 0.2317 |
| VASP | r2scan+rvv10 (spin) | 600 | Ag1Ba5Zn1Fe1Br18 | 33.471 | 10 | −458.05283 | 0.001 | 0.0035 |
| VASP | r2scan+rvv10 (spin) | 600 | Ag1Ba5Zn1Fe1Br18 | 33.471 | 36 | −458.05282 | 0.012 | 0.0063 |
| VASP | r2scan+rvv10 (spin) | 500 | Ag1Ba5Zn1Fe1Br18 | 32.046 | 6 | −457.02120 |  | 0.6716 |
| VASP | r2scan+rvv10 (spin) | 600 | Ag1Ba5Zn1Fe1Br18 | 32.017 | 10 | −457.79468 | −0.015 | 0.0403 |
| VASP | r2scan+rvv10 (spin) | 600 | Ag1Ba5Zn1Fe1Br18 | 32.017 | 36 | −457.79475 | −0.013 | 0.0403 |
| VASP | r2scan+rvv10 (spin) | 600 | Ag1Ba5Zn1Fe1Br18 | 31.967 | 10 | −457.79567 | 0.009 | 0.0147 |
| VASP | r2scan+rvv10 | 500 | Ag1Ba5Zn1Fe1Br18 | 33.471 | 10 | −455.49531 |  | 0.9196 |
| VASP | r2scan+rvv10 (spin) | 500 | Ag1Ba5Zn1Fe1Br18 | 33.471 | 10 | −457.95204 |  | 0.0149 |
| VASP | r2scan+rvv10 (spin) | 600 | Ag1Ba5Zn1Fe1Br18 | 33.471 | 14 | −458.05287 | 0.015 | 0.0062 |
| VASP | r2scan+rvv10 | 600 | Ag1Ba5Zn1Fe1Br18 | 31.905 | 10 | −456.28028 | −0.138 | 0.3061 |
| VASP | r2scan+rvv10 | 600 | Ag1Ba5Zn1Fe1Br18 | 31.837 | 10 | −456.45225 | −0.001 | 0.0193 |
| VASP | r2scan+rvv10 | 600 | Ag1Ba5Zn1Fe1Br18 | 31.887 | 10 | −456.45365 | −0.005 | 0.0072 |
| VASP | r2scan+rvv10 | 600 | Ag1Ba5Zn1Fe1Br18 | 31.887 | 14 | −456.45369 | −0.000 | 0.0059 |
| VASP | r2scan+rvv10 | 600 | Ag1Ba5Zn1Fe1Br18 | 31.887 | 31 | −456.45409 | 0.015 | 0.0059 |
| VASP | r2scan+rvv10 | 500 | Ag1Ba5Zn1Fe1Br18 | 31.967 | 10 | −455.18464 |  | 1.1613 |
| VASP | r2scan+rvv10 (spin) | 500 | Ag1Ba5Zn1Fe1Br18 | 31.967 | 10 | −457.69454 |  | 0.0217 |
| VASP | r2scan+rvv10 (spin) | 600 | Ag1Ba5Zn1Fe1Br18 | 31.967 | 19 | −457.79570 | 0.030 | 0.0136 |
| VASP | r2scan+rvv10 | 600 | Ag1Ba5Zn1Fe1Br18 | 32.031 | 10 | −456.07021 | 0.008 | 0.0168 |
| VASP | r2scan+rvv10 | 600 | Ag1Ba5Zn1Fe1Br18 | 32.005 | 19 | −456.06994 | 0.020 | 0.0107 |
| VASP | r2scan+rvv10 | 600 | Ag1Ba5Zn1Fe1Br18 | 32.005 | 36 | −456.06994 | 0.039 | 0.0099 |
| VASP | r2scan+rvv10 (spin) | 500 | Ag3Br4 | 25.989 | 13 | −111.27051 |  | 0.0939 |
| VASP | r2scan+rvv10 (spin) | 600 | Ag3Br4 | 25.056 | 19 | −111.34397 | −0.074 | 0.0084 |
| VASP | r2scan+rvv10 (spin) | 600 | Ag3Br4 | 25.071 | 19 | −111.34469 | 0.005 | 0.0136 |
| VASP | r2scan+rvv10 (spin) | 500 | Ag3Br4 | 25.056 | 28 | −111.28825 |  | 0.0154 |
| VASP | r2scan+rvv10 | 500 | Ag3Br4 | 25.056 | 28 | −111.28825 |  | 0.0149 |
| VASP | r2scan+rvv10 (spin) | 500 | Ag3Br4 | 25.056 | 28 | −111.28825 |  | 0.0144 |
| VASP | r2scan+rvv10 (spin) | 500 | Ag3Br4 | 25.056 | 28 | −111.28825 |  | 0.0148 |
| VASP | r2scan+rvv10 | 600 | Ag3Br4 | 25.056 | 80 | −111.35176 | −0.073 | 0.0223 |
| VASP | r2scan+rvv10 (spin) | 500 | Ba4Br8 | 34.482 | 6 | −244.60674 |  | 0.0300 |
| VASP | r2scan+rvv10 | 600 | Ba4Br8 | 33.643 | 6 | −244.63729 | 0.013 | 0.0059 |
| VASP | r2scan+rvv10 | 600 | Ba4Br8 | 33.643 | 16 | −244.64337 | 0.022 | 0.0074 |
| VASP | r2scan+rvv10 (spin) | 500 | Fe2Br6 | 29.284 | 5 | −114.13127 |  | 0.0897 |
| VASP | r2scan+rvv10 (spin) | 600 | Fe2Br6 | 27.336 | 4 | −114.30787 | 0.033 | 0.0112 |
| VASP | r2scan+rvv10 | 500 | Fe2Br6 | 27.336 | 5 | −110.55120 |  | 1.2291 |
| VASP | r2scan+rvv10 (spin) | 500 | Fe2Br6 | 27.336 | 5 | −114.18031 |  | 0.0159 |
| VASP | r2scan+rvv10 (spin) | 500 | Fe2Br6 | 27.336 | 5 | −114.19034 |  | 0.0582 |
| VASP | r2scan+rvv10 (spin) | 500 | Fe4Br12 | 27.336 | 4 | −228.40756 |  | 0.0180 |
| VASP | r2scan+rvv10 (spin) | 500 | Fe2Br6 | 27.336 | 8 | −114.18069 |  | 0.0163 |
| VASP | r2scan+rvv10 (spin) | 500 | Fe4Br12 | 27.336 | 4 | −228.37767 |  | 0.0575 |
| VASP | r2scan+rvv10 (spin) | 600 | Fe2Br6 | 27.336 | 19 | −114.31915 | −0.231 | 0.0645 |
| VASP | r2scan+rvv10 (spin) | 600 | Fe4Br12 | 27.336 | 10 | −228.66638 | −0.022 | 0.0185 |
| VASP | r2scan+rvv10 (spin) | 500 | Zn16Br32 | 32.265 | 3 | −602.11630 |  | 0.0382 |
| VASP | r2scan+rvv10 | 600 | Zn16Br32 | 28.784 | 3 | −602.57781 | 0.052 | 0.0067 |
| VASP | r2scan+rvv10 | 600 | Zn16Br32 | 28.818 | 3 | −602.57747 | 0.032 | 0.0030 |
| VASP | r2scan+rvv10 | 600 | Zn16Br32 | 28.818 | 5 | −602.65226 | 0.003 | 0.0087 |
| VASP | r2scan+rvv10 (spin) | 500 | Fe6Br18 | 28.708 | 3 | −342.37186 |  | 0.1854 |
| VASP | r2scan+rvv10 (spin) | 600 | Fe6Br18 | 27.447 | 3 | −342.89350 | 0.038 | 0.0124 |
| VASP | r2scan+rvv10 (spin) | 600 | Fe6Br18 | 27.447 | 14 | −342.90688 | 0.043 | 0.0099 |
| VASP | r2scan+rvv10 | 500 | Fe6Br18 | 27.447 | 4 | −331.65154 |  | 1.2220 |
| VASP | r2scan+rvv10 (spin) | 500 | Fe6Br18 | 27.447 | 4 | −342.51624 |  | 0.0142 |
| VASP | r2scan+rvv10 (spin) | 500 | Fe6Br18 | 27.447 | 4 | −342.53524 |  | 0.0625 |
| VASP | r2scan+rvv10 (spin) | 500 | Fe6Br18 | 27.447 | 4 | −342.56297 |  | 0.0211 |
| VASP | r2scan+rvv10 (spin) | 500 | Fe6Br18 | 27.447 | 4 | −342.54149 |  | 0.0641 |
| VASP | r2scan+rvv10 (spin) | 500 | Fe6Br18 | 27.447 | 4 | −342.53976 |  | 0.0651 |
| VASP | r2scan+rvv10 (spin) | 600 | Fe6Br18 | 27.447 | 9 | −342.95370 | −0.021 | 0.0207 |
| VASP | r2scan+rvv10 (spin) | 500 | Ba4Ag2Br12 | 33.231 | 6 | −335.97899 |  | 0.1506 |
| VASP | r2scan+rvv10 (spin) | 600 | Ba4Ag2Br12 | 32.274 | 6 | −336.08613 | 0.004 | 0.0088 |
| VASP | r2scan+rvv10 (spin) | 600 | Ba4Ag2Br12 | 32.274 | 22 | −336.08835 | 0.012 | 0.0079 |
| VASP | r2scan+rvv10 | 500 | Ba4Ag2Br12 | 32.274 | 10 | −335.82655 |  | 0.0548 |
| VASP | r2scan+rvv10 (spin) | 500 | Ba4Ag2Br12 | 32.274 | 10 | −336.03545 |  | 0.0095 |
| VASP | r2scan+rvv10 (spin) | 500 | Ba4Ag2Br12 | 32.274 | 10 | −336.03121 |  | 0.0170 |
| VASP | r2scan+rvv10 (spin) | 500 | Ba8Ag4Br24 | 32.274 | 6 | −672.07057 |  | 0.0105 |
| VASP | r2scan+rvv10 (spin) | 600 | Ba4Ag2Br12 | 32.274 | 17 | −336.08832 | 0.009 | 0.0081 |
| VASP | r2scan+rvv10 (spin) | 500 | Ba4Zn4Br16 | 33.444 | 5 | −395.18723 |  | 0.0724 |
| VASP | r2scan+rvv10 | 600 | Ba4Zn4Br16 | 32.466 | 5 | −395.26262 | 0.011 | 0.0147 |
| VASP | r2scan+rvv10 | 600 | Ba4Zn4Br16 | 32.466 | 12 | −395.26318 | 0.044 | 0.0153 |
| VASP | r2scan+rvv10 (spin) | 600 | Ag1Ba5Zn1Fe1Br18 | 31.967 | 19 | −457.79570 | 0.035 | 0.0112 |
